# A comparison of methods: Cs2KZn6H12Au3N6O30 (part 2 of 2)

The nominal charges in Cs2KZn6H12Au3N6O30 are Cs +1, K +1, Zn +2, H +1, Au +1, N +5 and O -2.

VASP's OUTCAR for polymorph S159, relaxed in r2SCAN+rVV10
  FREE ENERGIE OF THE ION-ELECTRON SYSTEM (eV)
  ---------------------------------------------------
  free  energy   TOTEN  =      -584.33815638 eV
  energy  without entropy=     -584.33815638  energy(sigma->0) =     -584.33815638
  in kB      -2.69683    -2.73105    -2.82250    -0.02559    -0.06934    -0.00129
  external pressure =       -2.75 kB  Pullay stress =        0.00 kB
 VOLUME and BASIS-vectors are now :
 -----------------------------------------------------------------------------
  energy-cutoff  :      600.00
  volume of cell :      788.05
      direct lattice vectors                 reciprocal lattice vectors
     8.670765122  0.097614278 -0.042570132     0.114690387  0.061716299  0.011223885
    -4.144303887  7.695705912  0.032193330    -0.001380173  0.129136606  0.014997010
    -0.412822621 -1.367660557 11.738692034     0.000419708 -0.000130344  0.085187941
  length of vectors
     8.671419063  8.740719685 11.825303742     0.130723992  0.130011839  0.085189074

VASP's OUTCAR for polymorph S218, relaxed in r2SCAN+D3(BJ)
  FREE ENERGIE OF THE ION-ELECTRON SYSTEM (eV)
  ---------------------------------------------------
  free  energy   TOTEN  =      -600.16719006 eV
  energy  without entropy=     -600.16719006  energy(sigma->0) =     -600.16719006
 Edisp (eV)   -2.94391
  in kB       0.02635     0.09928    -0.06792    -0.03215    -0.04747    -0.03132
  external pressure =        0.02 kB  Pullay stress =        0.00 kB
 VOLUME and BASIS-vectors are now :
 -----------------------------------------------------------------------------
  energy-cutoff  :      600.00
  volume of cell :      807.60
      direct lattice vectors                 reciprocal lattice vectors
     7.585938421 -0.029690805 -0.000158089     0.132001464  0.045552856  0.015640939
    -3.133591370  9.087514799 -0.020689527     0.000431418  0.110200806  0.004812638
    -1.214964673 -0.507598508 11.732011677     0.000002540  0.000194954  0.085245572
  length of vectors
     7.585996526  9.612634819 11.805672086     0.140513658  0.110306688  0.085245795

VASP's OUTCAR for polymorph S218, relaxed in r2SCAN+D4
  FREE ENERGIE OF THE ION-ELECTRON SYSTEM (eV)
  ---------------------------------------------------
  free  energy   TOTEN  =      -599.77979188 eV
  energy  without entropy=     -599.77979188  energy(sigma->0) =     -599.77979188
  Edisp (eV):   -2.53500
  in kB      -0.22914    -0.11092    -0.18305    -0.13415     0.00269     0.00335
  external pressure =       -0.17 kB  Pullay stress =        0.00 kB
 VOLUME and BASIS-vectors are now :
 -----------------------------------------------------------------------------
  energy-cutoff  :      600.00
  volume of cell :      813.38
      direct lattice vectors                 reciprocal lattice vectors
     7.598462745 -0.033199313 -0.000405258     0.131804955  0.045443991  0.015627536
    -3.142899288  9.123324466 -0.022433185     0.000479938  0.109786367  0.004825750
    -1.217130040 -0.511254926 11.752155864     0.000005461  0.000211134  0.085100521
  length of vectors
     7.598535282  9.649526854 11.826070970     0.140292275  0.109893424  0.085100783

VASP's OUTCAR for polymorph S218, relaxed in r2SCAN+rVV10
  FREE ENERGIE OF THE ION-ELECTRON SYSTEM (eV)
  ---------------------------------------------------
  free  energy   TOTEN  =      -584.19480794 eV
  energy  without entropy=     -584.19480794  energy(sigma->0) =     -584.19480794
  in kB      -2.93690    -2.95715    -2.94734     0.02211     0.00157     0.02690
  external pressure =       -2.95 kB  Pullay stress =        0.00 kB
 VOLUME and BASIS-vectors are now :
 -----------------------------------------------------------------------------
  energy-cutoff  :      600.00
  volume of cell :      798.57
      direct lattice vectors                 reciprocal lattice vectors
     7.567660337 -0.006887725  0.000514484     0.132181183  0.045052968  0.015580432
    -3.082410608  9.046810003 -0.009560892     0.000100336  0.110575112  0.004471414
    -1.214909697 -0.470735544 11.668240822    -0.000005746  0.000088618  0.085705699
  length of vectors
     7.567663489  9.557516298 11.740759831     0.140514714  0.110665527  0.085705745

VASP's OUTCAR for ZnH8N2O10, relaxed in r2SCAN+D3(BJ)
  FREE ENERGIE OF THE ION-ELECTRON SYSTEM (eV)
  ---------------------------------------------------
  free  energy   TOTEN  =      -536.50298878 eV
  energy  without entropy=     -536.50298878  energy(sigma->0) =     -536.50298878
 Edisp (eV)   -2.97373
  in kB      -5.04779    -4.50926    -5.86481     0.00000     0.00000     0.30276
  external pressure =       -5.14 kB  Pullay stress =        0.00 kB
 VOLUME and BASIS-vectors are now :
 -----------------------------------------------------------------------------
  energy-cutoff  :      600.00
  volume of cell :      723.53
      direct lattice vectors                 reciprocal lattice vectors
    -5.207229005  0.000000000  0.019650543    -0.191719619 -0.000000000  0.085088715
    -2.278750987  0.000000000 -5.134420859    -0.000733753 -0.000000000 -0.194438280
     0.000000000-27.016656683  0.000000000     0.000000000 -0.037014202  0.000000000
  length of vectors
     5.207266082  5.617382275 27.016656683     0.209753431  0.194439664  0.037014202

VASP's OUTCAR for ZnH8N2O10, relaxed in r2SCAN+D4
  FREE ENERGIE OF THE ION-ELECTRON SYSTEM (eV)
  ---------------------------------------------------
  free  energy   TOTEN  =      -536.26722323 eV
  energy  without entropy=     -536.26722323  energy(sigma->0) =     -536.26722323
  Edisp (eV):   -2.72926
  in kB      -5.80349    -5.80567    -5.63024     0.00000     0.00000     0.10805
  external pressure =       -5.75 kB  Pullay stress =        0.00 kB
 VOLUME and BASIS-vectors are now :
 -----------------------------------------------------------------------------
  energy-cutoff  :      600.00
  volume of cell :      725.33
      direct lattice vectors                 reciprocal lattice vectors
    -5.216519187 -0.000000000  0.021052770    -0.191355706  0.000000000  0.084990538
    -2.281471561 -0.000000000 -5.136720069    -0.000784268 -0.000000000 -0.194328424
     0.000000000-27.020313269  0.000000000     0.000000000 -0.037009193  0.000000000
  length of vectors
     5.216561669  5.620587651 27.020313269     0.209380987  0.194330006  0.037009193

VASP's OUTCAR for ZnH8N2O10, relaxed in r2SCAN+rVV10
  FREE ENERGIE OF THE ION-ELECTRON SYSTEM (eV)
  ---------------------------------------------------
  free  energy   TOTEN  =      -521.90244391 eV
  energy  without entropy=     -521.90244391  energy(sigma->0) =     -521.90244391
  in kB      -4.27607    -4.08030    -4.32447     0.00000     0.00000     0.18323
  external pressure =       -4.23 kB  Pullay stress =        0.00 kB
 VOLUME and BASIS-vectors are now :
 -----------------------------------------------------------------------------
  energy-cutoff  :      600.00
  volume of cell :      712.14
      direct lattice vectors                 reciprocal lattice vectors
    -5.179082300  0.000000000 -0.007259612    -0.193205440 -0.000000000  0.086351192
    -2.278518018  0.000000000 -5.098042835     0.000275125  0.000000000 -0.196276671
     0.000000000-26.988756012 -0.000000000     0.000000000 -0.037052467  0.000000000
  length of vectors
     5.179087388  5.584056331 26.988756012     0.211624362  0.196276864  0.037052467

VASP's OUTCAR for Au2O3, relaxed in r2SCAN+D3(BJ)
  FREE ENERGIE OF THE ION-ELECTRON SYSTEM (eV)
  ---------------------------------------------------
  free  energy   TOTEN  =      -238.21270452 eV
  energy  without entropy=     -238.21270452  energy(sigma->0) =     -238.21270452
 Edisp (eV)   -1.22038
  in kB      -1.90472    -1.82010    -1.64163     0.00000     0.00000     0.00000
  external pressure =       -1.79 kB  Pullay stress =        0.00 kB
 VOLUME and BASIS-vectors are now :
 -----------------------------------------------------------------------------
  energy-cutoff  :      600.00
  volume of cell :      130.57
      direct lattice vectors                 reciprocal lattice vectors
     0.000000000 -0.000000000  3.860950327    -0.094982878 -0.077829766  0.259003591
    -5.264106670  0.000000000 -1.930475164    -0.189965755 -0.000000000  0.000000000
     0.000000000 -6.424277273 -1.930475164     0.000000000 -0.155659533  0.000000000
  length of vectors
     3.860950327  5.606920134  6.708060288     0.286639285  0.189965755  0.155659533

VASP's OUTCAR for Au2O3, relaxed in r2SCAN+D4
  FREE ENERGIE OF THE ION-ELECTRON SYSTEM (eV)
  ---------------------------------------------------
  free  energy   TOTEN  =      -238.06703125 eV
  energy  without entropy=     -238.06703125  energy(sigma->0) =     -238.06703125
  Edisp (eV):   -1.07127
  in kB      -1.92693    -1.83967    -1.53207     0.00000     0.00000     0.00000
  external pressure =       -1.77 kB  Pullay stress =        0.00 kB
 VOLUME and BASIS-vectors are now :
 -----------------------------------------------------------------------------
  energy-cutoff  :      600.00
  volume of cell :      130.96
      direct lattice vectors                 reciprocal lattice vectors
     0.000000000 -0.000000000  3.869748651    -0.094950114 -0.077800217  0.258414716
    -5.265923116  0.000000000 -1.934874326    -0.189900228  0.000000000  0.000000000
    -0.000000000 -6.426717330 -1.934874326     0.000000000 -0.155600433  0.000000000
  length of vectors
     3.869748651  5.610141257  6.711664048     0.286088384  0.189900228  0.155600433

VASP's OUTCAR for Au2O3, relaxed in r2SCAN+rVV10
  FREE ENERGIE OF THE ION-ELECTRON SYSTEM (eV)
  ---------------------------------------------------
  free  energy   TOTEN  =      -233.91463142 eV
  energy  without entropy=     -233.91463142  energy(sigma->0) =     -233.91463142
  in kB      -2.69281    -2.76377    -3.07224     0.00000    -0.00000    -0.00000
  external pressure =       -2.84 kB  Pullay stress =        0.00 kB
 VOLUME and BASIS-vectors are now :
 -----------------------------------------------------------------------------
  energy-cutoff  :      600.00
  volume of cell :      130.12
      direct lattice vectors                 reciprocal lattice vectors
     0.000000000  0.000000000  3.846381506    -0.094953459 -0.077825541  0.259984611
    -5.265737585 -0.000000000 -1.923190753    -0.189906919  0.000000000  0.000000000
    -0.000000000 -6.424626094 -1.923190753    -0.000000000 -0.155651082  0.000000000
  length of vectors
     3.846381506  5.605948179  6.706301746     0.287515169  0.189906919  0.155651082

VASP's OUTCAR for ZnO, relaxed in r2SCAN+D3(BJ)
  FREE ENERGIE OF THE ION-ELECTRON SYSTEM (eV)
  ---------------------------------------------------
  free  energy   TOTEN  =       -36.78419644 eV
  energy  without entropy=      -36.78419644  energy(sigma->0) =      -36.78419644
 Edisp (eV)   -0.42882
  in kB      -1.80551    -1.80551    -1.61434     0.00000    -0.00000     0.00000
  external pressure =       -1.74 kB  Pullay stress =        0.00 kB
 VOLUME and BASIS-vectors are now :
 -----------------------------------------------------------------------------
  energy-cutoff  :      600.00
  volume of cell :       46.97
      direct lattice vectors                 reciprocal lattice vectors
     3.230577946  0.000000000  0.000000000     0.309542137  0.178714236 -0.000000000
    -1.615288973  2.797762570  0.000000000    -0.000000000  0.357428472  0.000000000
     0.000000000  0.000000000  5.197063148     0.000000000 -0.000000000  0.192416365
  length of vectors
     3.230577946  3.230577946  5.197063148     0.357428472  0.357428472  0.192416365

VASP's OUTCAR for ZnO, relaxed in r2SCAN+D4
  FREE ENERGIE OF THE ION-ELECTRON SYSTEM (eV)
  ---------------------------------------------------
  free  energy   TOTEN  =       -36.73200243 eV
  energy  without entropy=      -36.73200243  energy(sigma->0) =      -36.73200243
  Edisp (eV):   -0.37631
  in kB      -1.52237    -1.52237    -1.25130     0.00000     0.00000     0.00000
  external pressure =       -1.43 kB  Pullay stress =        0.00 kB
 VOLUME and BASIS-vectors are now :
 -----------------------------------------------------------------------------
  energy-cutoff  :      600.00
  volume of cell :       47.01
      direct lattice vectors                 reciprocal lattice vectors
     3.231184998  0.000000000  0.000000000     0.309483982  0.178680660 -0.000000000
    -1.615592499  2.798288292  0.000000000    -0.000000000  0.357361321  0.000000000
     0.000000000  0.000000000  5.199370000     0.000000000 -0.000000000  0.192330994
  length of vectors
     3.231184998  3.231184998  5.199370000     0.357361321  0.357361321  0.192330994

VASP's OUTCAR for ZnO, relaxed in r2SCAN+rVV10
  FREE ENERGIE OF THE ION-ELECTRON SYSTEM (eV)
  ---------------------------------------------------
  free  energy   TOTEN  =       -35.15782241 eV
  energy  without entropy=      -35.15782241  energy(sigma->0) =      -35.15782241
  in kB      -2.03253    -2.03253    -1.54815    -0.00000    -0.00000     0.00000
  external pressure =       -1.87 kB  Pullay stress =        0.00 kB
 VOLUME and BASIS-vectors are now :
 -----------------------------------------------------------------------------
  energy-cutoff  :      600.00
  volume of cell :       47.01
      direct lattice vectors                 reciprocal lattice vectors
     3.231185037 -0.000000000  0.000000000     0.309483978  0.178680658 -0.000000000
    -1.615592518  2.798288326  0.000000000     0.000000000  0.357361316 -0.000000000
     0.000000000  0.000000000  5.199370070    -0.000000000 -0.000000000  0.192330991
  length of vectors
     3.231185037  3.231185037  5.199370070     0.357361316  0.357361316  0.192330991

VASP's OUTCAR for CsNO3, relaxed in r2SCAN+D3(BJ)
  FREE ENERGIE OF THE ION-ELECTRON SYSTEM (eV)
  ---------------------------------------------------
  free  energy   TOTEN  =      -536.01726949 eV
  energy  without entropy=     -536.01726949  energy(sigma->0) =     -536.01726949
 Edisp (eV)   -2.22413
  in kB      -2.20254    -2.20254    -2.13028    -0.00000    -0.00000     0.00000
  external pressure =       -2.18 kB  Pullay stress =        0.00 kB
 VOLUME and BASIS-vectors are now :
 -----------------------------------------------------------------------------
  energy-cutoff  :      600.00
  volume of cell :      774.44
      direct lattice vectors                 reciprocal lattice vectors
     0.000000000  0.000000000  7.654433947     0.000000000 -0.000000000  0.130643233
    10.808642849  0.000000000  0.000000000     0.092518553  0.053415612 -0.000000000
    -5.404321424  9.360559287  0.000000000    -0.000000000  0.106831223  0.000000000
  length of vectors
     7.654433947 10.808642849 10.808642849     0.130643233  0.106831223  0.106831223

VASP's OUTCAR for CsNO3, relaxed in r2SCAN+D4
  FREE ENERGIE OF THE ION-ELECTRON SYSTEM (eV)
  ---------------------------------------------------
  free  energy   TOTEN  =      -535.49718237 eV
  energy  without entropy=     -535.49718237  energy(sigma->0) =     -535.49718237
  Edisp (eV):   -1.69299
  in kB      -2.47220    -2.47220    -2.51120    -0.00000     0.00000    -0.00000
  external pressure =       -2.49 kB  Pullay stress =        0.00 kB
 VOLUME and BASIS-vectors are now :
 -----------------------------------------------------------------------------
  energy-cutoff  :      600.00
  volume of cell :      778.88
      direct lattice vectors                 reciprocal lattice vectors
     0.000000000  0.000000000  7.667861429     0.000000000 -0.000000000  0.130414459
    10.830125985  0.000000000  0.000000000     0.092335029  0.053309654 -0.000000000
    -5.415062993  9.379164229  0.000000000    -0.000000000  0.106619308  0.000000000
  length of vectors
     7.667861429 10.830125985 10.830125985     0.130414459  0.106619308  0.106619308

VASP's OUTCAR for CsNO3, relaxed in r2SCAN+rVV10
  FREE ENERGIE OF THE ION-ELECTRON SYSTEM (eV)
  ---------------------------------------------------
  free  energy   TOTEN  =      -523.76132109 eV
  energy  without entropy=     -523.76132109  energy(sigma->0) =     -523.76132109
  in kB      -2.48159    -2.48159    -2.40835     0.00000     0.00000     0.00000
  external pressure =       -2.46 kB  Pullay stress =        0.00 kB
 VOLUME and BASIS-vectors are now :
 -----------------------------------------------------------------------------
  energy-cutoff  :      600.00
  volume of cell :      757.96
      direct lattice vectors                 reciprocal lattice vectors
     0.000000000  0.000000000 -7.599350698     0.000000000 -0.000000000 -0.131590190
     5.365880448 -9.293977563  0.000000000     0.093181353 -0.053798279  0.000000000
    -5.365880448 -9.293977563  0.000000000    -0.093181353 -0.053798279 -0.000000000
  length of vectors
     7.599350698 10.731760895 10.731760895     0.131590190  0.107596558  0.107596558

VASP's OUTCAR for KNO3, relaxed in r2SCAN+D3(BJ)
  FREE ENERGIE OF THE ION-ELECTRON SYSTEM (eV)
  ---------------------------------------------------
  free  energy   TOTEN  =      -165.01140053 eV
  energy  without entropy=     -165.01140053  energy(sigma->0) =     -165.01140053
 Edisp (eV)   -0.96311
  in kB      -2.44913    -2.46574    -2.46531     0.00000     0.00000     0.00000
  external pressure =       -2.46 kB  Pullay stress =        0.00 kB
 VOLUME and BASIS-vectors are now :
 -----------------------------------------------------------------------------
  energy-cutoff  :      600.00
  volume of cell :      302.23
      direct lattice vectors                 reciprocal lattice vectors
     0.000000000 -5.391442646  0.000000000    -0.000000000 -0.185479113 -0.000000000
    -6.137318785  0.000000000  0.000000000    -0.162937601 -0.000000000 -0.000000000
     0.000000000  0.000000000 -9.133829654    -0.000000000 -0.000000000 -0.109483102
  length of vectors
     5.391442646  6.137318785  9.133829654     0.185479113  0.162937601  0.109483102

VASP's OUTCAR for KNO3, relaxed in r2SCAN+D4
  FREE ENERGIE OF THE ION-ELECTRON SYSTEM (eV)
  ---------------------------------------------------
  free  energy   TOTEN  =      -164.73271795 eV
  energy  without entropy=     -164.73271795  energy(sigma->0) =     -164.73271795
  Edisp (eV):   -0.67866
  in kB      -2.21387    -2.37611    -2.39805    -0.00000     0.00000     0.00000
  external pressure =       -2.33 kB  Pullay stress =        0.00 kB
 VOLUME and BASIS-vectors are now :
 -----------------------------------------------------------------------------
  energy-cutoff  :      600.00
  volume of cell :      304.29
      direct lattice vectors                 reciprocal lattice vectors
     0.000000000 -5.396663036  0.000000000    -0.000000000 -0.185299692 -0.000000000
    -6.166829753  0.000000000  0.000000000    -0.162157874 -0.000000000 -0.000000000
     0.000000000  0.000000000 -9.143280440    -0.000000000 -0.000000000 -0.109369936
  length of vectors
     5.396663036  6.166829753  9.143280440     0.185299692  0.162157874  0.109369936

VASP's OUTCAR for KNO3, relaxed in r2SCAN+rVV10
  FREE ENERGIE OF THE ION-ELECTRON SYSTEM (eV)
  ---------------------------------------------------
  free  energy   TOTEN  =      -159.84322457 eV
  energy  without entropy=     -159.84322457  energy(sigma->0) =     -159.84322457
  in kB      -2.43854    -1.62019    -1.58578     0.00000     0.00000     0.00000
  external pressure =       -1.88 kB  Pullay stress =        0.00 kB
 VOLUME and BASIS-vectors are now :
 -----------------------------------------------------------------------------
  energy-cutoff  :      600.00
  volume of cell :      297.35
      direct lattice vectors                 reciprocal lattice vectors
     0.000000000 -5.377307903  0.000000000    -0.000000000 -0.185966662 -0.000000000
    -6.072824868  0.000000000  0.000000000    -0.164668012 -0.000000000 -0.000000000
     0.000000000  0.000000000 -9.105786370    -0.000000000 -0.000000000 -0.109820279
  length of vectors
     5.377307903  6.072824868  9.105786370     0.185966662  0.164668012  0.109820279

VASP's OUTCAR for Au, relaxed in r2SCAN+D3(BJ)
  FREE ENERGIE OF THE ION-ELECTRON SYSTEM (eV)
  ---------------------------------------------------
  free  energy   TOTEN  =       -50.19988964 eV
  energy  without entropy=      -50.19871624  energy(sigma->0) =      -50.19930294
 Edisp (eV)   -0.31225
  in kB      -0.00327    -0.00327    -0.00327    -0.00000     0.00000    -0.00000
  external pressure =       -0.00 kB  Pullay stress =        0.00 kB
 VOLUME and BASIS-vectors are now :
 -----------------------------------------------------------------------------
  energy-cutoff  :      600.00
  volume of cell :       17.21
      direct lattice vectors                 reciprocal lattice vectors
     0.000000000  2.049155193  2.049155193    -0.244002993  0.244002993  0.244002993
     2.049155193  0.000000000  2.049155193     0.244002993 -0.244002993  0.244002993
     2.049155193  2.049155193  0.000000000     0.244002993  0.244002993 -0.244002993
  length of vectors
     2.897943066  2.897943066  2.897943066     0.422625581  0.422625581  0.422625581

VASP's OUTCAR for Au, relaxed in r2SCAN+D4
  FREE ENERGIE OF THE ION-ELECTRON SYSTEM (eV)
  ---------------------------------------------------
  free  energy   TOTEN  =       -50.11565613 eV
  energy  without entropy=      -50.11439968  energy(sigma->0) =      -50.11502791
  Edisp (eV):   -0.22613
  in kB       0.03911     0.03911     0.03911     0.00000     0.00000    -0.00000
  external pressure =        0.04 kB  Pullay stress =        0.00 kB
 VOLUME and BASIS-vectors are now :
 -----------------------------------------------------------------------------
  energy-cutoff  :      600.00
  volume of cell :       17.33
      direct lattice vectors                 reciprocal lattice vectors
    -0.000000000  2.053961298  2.053961298    -0.243432045  0.243432045  0.243432045
     2.053961298  0.000000000  2.053961298     0.243432045 -0.243432045  0.243432045
     2.053961298  2.053961298  0.000000000     0.243432045  0.243432045 -0.243432045
  length of vectors
     2.904739924  2.904739924  2.904739924     0.421636671  0.421636671  0.421636671

VASP's OUTCAR for Au, relaxed in r2SCAN+rVV10
  FREE ENERGIE OF THE ION-ELECTRON SYSTEM (eV)
  ---------------------------------------------------
  free  energy   TOTEN  =       -49.42732926 eV
  energy  without entropy=      -49.42616335  energy(sigma->0) =      -49.42674630
  in kB      -0.28777    -0.28777    -0.28777     0.00000    -0.00000    -0.00000
  external pressure =       -0.29 kB  Pullay stress =        0.00 kB
 VOLUME and BASIS-vectors are now :
 -----------------------------------------------------------------------------
  energy-cutoff  :      600.00
  volume of cell :       17.27
      direct lattice vectors                 reciprocal lattice vectors
    -0.000000000  2.051378693  2.051378693    -0.243738517  0.243738517  0.243738517
     2.051378693 -0.000000000  2.051378693     0.243738517 -0.243738517  0.243738517
     2.051378693  2.051378693  0.000000000     0.243738517  0.243738517 -0.243738517
  length of vectors
     2.901087569  2.901087569  2.901087569     0.422167495  0.422167495  0.422167495

VASP's OUTCAR for O2 gas, relaxed in r2SCAN+D3(BJ)
  FREE ENERGIE OF THE ION-ELECTRON SYSTEM (eV)
  ---------------------------------------------------
  free  energy   TOTEN  =       -12.04109081 eV
  energy  without entropy=      -12.04109081  energy(sigma->0) =      -12.04109081
 Edisp (eV)   -0.00177
  in kB      -0.04013    -0.03435    -0.06117    -0.00011    -0.00223     0.00113
  external pressure =       -0.05 kB  Pullay stress =        0.00 kB
 VOLUME and BASIS-vectors are now :
 -----------------------------------------------------------------------------
  energy-cutoff  :      600.00
  volume of cell :     1634.34
      direct lattice vectors                 reciprocal lattice vectors
    11.284980000 -0.000000000  0.000000000     0.088613360 -0.000000000 -0.000000000
     0.000000000 11.338940000  0.000000000     0.000000000  0.088191665 -0.000000000
     0.000000000  0.000000000 12.772320000    -0.000000000 -0.000000000  0.078294311
  length of vectors
    11.284980000 11.338940000 12.772320000     0.088613360  0.088191665  0.078294311

VASP's OUTCAR for O2 gas, relaxed in r2SCAN+D4
  FREE ENERGIE OF THE ION-ELECTRON SYSTEM (eV)
  ---------------------------------------------------
  free  energy   TOTEN  =       -12.04110212 eV
  energy  without entropy=      -12.04110212  energy(sigma->0) =      -12.04110212
  Edisp (eV):   -0.00178
  in kB      -0.04019    -0.03435    -0.06124    -0.00009    -0.00224     0.00111
  external pressure =       -0.05 kB  Pullay stress =        0.00 kB
 VOLUME and BASIS-vectors are now :
 -----------------------------------------------------------------------------
  energy-cutoff  :      600.00
  volume of cell :     1634.34
      direct lattice vectors                 reciprocal lattice vectors
    11.284980000 -0.000000000 -0.000000000     0.088613360 -0.000000000 -0.000000000
     0.000000000 11.338940000  0.000000000     0.000000000  0.088191665 -0.000000000
     0.000000000  0.000000000 12.772320000    -0.000000000 -0.000000000  0.078294311
  length of vectors
    11.284980000 11.338940000 12.772320000     0.088613360  0.088191665  0.078294311

VASP's OUTCAR for O2 gas, relaxed in r2SCAN+rVV10
  FREE ENERGIE OF THE ION-ELECTRON SYSTEM (eV)
  ---------------------------------------------------
  free  energy   TOTEN  =       -11.51832217 eV
  energy  without entropy=      -11.51832217  energy(sigma->0) =      -11.51832217
  in kB      -0.04017    -0.03443    -0.06015    -0.00006    -0.00220     0.00086
  external pressure =       -0.04 kB  Pullay stress =        0.00 kB
 VOLUME and BASIS-vectors are now :
 -----------------------------------------------------------------------------
  energy-cutoff  :      600.00
  volume of cell :     1634.34
      direct lattice vectors                 reciprocal lattice vectors
    11.284980000 -0.000000000 -0.000000000     0.088613360 -0.000000000 -0.000000000
     0.000000000 11.338940000  0.000000000     0.000000000  0.088191665 -0.000000000
     0.000000000  0.000000000 12.772320000     0.000000000 -0.000000000  0.078294311
  length of vectors
    11.284980000 11.338940000 12.772320000     0.088613360  0.088191665  0.078294311

VASP's OUTCAR for H2O gas, relaxed in r2SCAN+D3(BJ)
  FREE ENERGIE OF THE ION-ELECTRON SYSTEM (eV)
  ---------------------------------------------------
  free  energy   TOTEN  =       -15.41685027 eV
  energy  without entropy=      -15.41685027  energy(sigma->0) =      -15.41685027
 Edisp (eV)   -0.00234
  in kB      -0.06337    -0.06642    -0.07171     0.00191    -0.00067    -0.00025
  external pressure =       -0.07 kB  Pullay stress =        0.00 kB
 VOLUME and BASIS-vectors are now :
 -----------------------------------------------------------------------------
  energy-cutoff  :      600.00
  volume of cell :     1792.19
      direct lattice vectors                 reciprocal lattice vectors
    11.823070000  0.000000000  0.000000000     0.084580401 -0.000000000 -0.000000000
     0.000000000 12.208830000 -0.000000000     0.000000000  0.081907931  0.000000000
     0.000000000 -0.000000000 12.415970000     0.000000000  0.000000000  0.080541432
  length of vectors
    11.823070000 12.208830000 12.415970000     0.084580401  0.081907931  0.080541432

VASP's OUTCAR for H2O gas, relaxed in r2SCAN+D4
  FREE ENERGIE OF THE ION-ELECTRON SYSTEM (eV)
  ---------------------------------------------------
  free  energy   TOTEN  =       -15.41581527 eV
  energy  without entropy=      -15.41581527  energy(sigma->0) =      -15.41581527
  Edisp (eV):   -0.00131
  in kB      -0.06335    -0.06648    -0.07177     0.00188    -0.00069    -0.00024
  external pressure =       -0.07 kB  Pullay stress =        0.00 kB
 VOLUME and BASIS-vectors are now :
 -----------------------------------------------------------------------------
  energy-cutoff  :      600.00
  volume of cell :     1792.19
      direct lattice vectors                 reciprocal lattice vectors
    11.823070000 -0.000000000 -0.000000000     0.084580401 -0.000000000 -0.000000000
     0.000000000 12.208830000 -0.000000000     0.000000000  0.081907931  0.000000000
     0.000000000 -0.000000000 12.415970000     0.000000000  0.000000000  0.080541432
  length of vectors
    11.823070000 12.208830000 12.415970000     0.084580401  0.081907931  0.080541432

VASP's OUTCAR for H2O gas, relaxed in r2SCAN+rVV10
  FREE ENERGIE OF THE ION-ELECTRON SYSTEM (eV)
  ---------------------------------------------------
  free  energy   TOTEN  =       -15.06442048 eV
  energy  without entropy=      -15.06442048  energy(sigma->0) =      -15.06442048
  in kB      -0.05812    -0.06411    -0.06258    -0.00150    -0.00406     0.00362
  external pressure =       -0.06 kB  Pullay stress =        0.00 kB
 VOLUME and BASIS-vectors are now :
 -----------------------------------------------------------------------------
  energy-cutoff  :      600.00
  volume of cell :     1792.19
      direct lattice vectors                 reciprocal lattice vectors
    11.823070000 -0.000000000 -0.000000000     0.084580401 -0.000000000 -0.000000000
     0.000000000 12.208830000 -0.000000000     0.000000000  0.081907931  0.000000000
     0.000000000 -0.000000000 12.415970000     0.000000000  0.000000000  0.080541432
  length of vectors
    11.823070000 12.208830000 12.415970000     0.084580401  0.081907931  0.080541432

VASP's OUTCAR for N2 gas, relaxed in r2SCAN+D3(BJ)
  FREE ENERGIE OF THE ION-ELECTRON SYSTEM (eV)
  ---------------------------------------------------
  free  energy   TOTEN  =       -18.40192709 eV
  energy  without entropy=      -18.40192709  energy(sigma->0) =      -18.40192709
 Edisp (eV)   -0.00288
  in kB      -0.05950    -0.05936    -0.06456    -0.00127    -0.00200    -0.00215
  external pressure =       -0.06 kB  Pullay stress =        0.00 kB
 VOLUME and BASIS-vectors are now :
 -----------------------------------------------------------------------------
  energy-cutoff  :      600.00
  volume of cell :     1698.20
      direct lattice vectors                 reciprocal lattice vectors
    11.613060000 -0.000000000 -0.000000000     0.086109949 -0.000000000 -0.000000000
     0.000000000 11.961520000  0.000000000     0.000000000  0.083601415 -0.000000000
     0.000000000  0.000000000 12.225180000     0.000000000 -0.000000000  0.081798387
  length of vectors
    11.613060000 11.961520000 12.225180000     0.086109949  0.083601415  0.081798387

VASP's OUTCAR for N2 gas, relaxed in r2SCAN+D4
  FREE ENERGIE OF THE ION-ELECTRON SYSTEM (eV)
  ---------------------------------------------------
  free  energy   TOTEN  =       -18.40133878 eV
  energy  without entropy=      -18.40133878  energy(sigma->0) =      -18.40133878
  Edisp (eV):   -0.00229
  in kB      -0.05949    -0.05935    -0.06455    -0.00126    -0.00199    -0.00214
  external pressure =       -0.06 kB  Pullay stress =        0.00 kB
 VOLUME and BASIS-vectors are now :
 -----------------------------------------------------------------------------
  energy-cutoff  :      600.00
  volume of cell :     1698.20
      direct lattice vectors                 reciprocal lattice vectors
    11.613060000 -0.000000000 -0.000000000     0.086109949 -0.000000000 -0.000000000
     0.000000000 11.961520000  0.000000000     0.000000000  0.083601415 -0.000000000
     0.000000000  0.000000000 12.225180000     0.000000000 -0.000000000  0.081798387
  length of vectors
    11.613060000 11.961520000 12.225180000     0.086109949  0.083601415  0.081798387

VASP's OUTCAR for N2 gas, relaxed in r2SCAN+rVV10
  FREE ENERGIE OF THE ION-ELECTRON SYSTEM (eV)
  ---------------------------------------------------
  free  energy   TOTEN  =       -17.95789464 eV
  energy  without entropy=      -17.95789464  energy(sigma->0) =      -17.95789464
  in kB      -0.06270    -0.06341    -0.06802    -0.00662    -0.00754    -0.00724
  external pressure =       -0.06 kB  Pullay stress =        0.00 kB
 VOLUME and BASIS-vectors are now :
 -----------------------------------------------------------------------------
  energy-cutoff  :      600.00
  volume of cell :     1698.20
      direct lattice vectors                 reciprocal lattice vectors
    11.613060000 -0.000000000 -0.000000000     0.086109949 -0.000000000 -0.000000000
     0.000000000 11.961520000  0.000000000     0.000000000  0.083601415 -0.000000000
     0.000000000  0.000000000 12.225180000     0.000000000 -0.000000000  0.081798387
  length of vectors
    11.613060000 11.961520000 12.225180000     0.086109949  0.083601415  0.081798387
